# Local structure and the atoms' vibrations: ZnSb12O19, polymorph S153

The nominal charges in ZnSb12O19 are Zn +2, Sb +3 and O -2.

Local structure and the atoms' vibrations of polymorph S153: near contacts, from the learned potential's harmonic phonons
| Pair | Contacts in the primitive cell | Mean length (Å) | Static variance (Å²) | Thermal σ² at 20 K (Å²) | At 300 K | Range of lengths (Å) | Range of σ² at 300 K |
| --- | --- | --- | --- | --- | --- | --- | --- |
| Zn–O | 8 | 1.976 | 0.0023 | 0.0030 | 0.0050 | 1.929 to 2.062 | 0.0035 to 0.0076 |
| Sb–O | 76 | 1.997 | 0.0059 | 0.0022 | 0.0032 | 1.927 to 2.364 | 0.0021 to 0.0123 |

The atoms' vibrations in S153, where β is the reduced partition function ratio for a nominal isotope one unit heavier than the element's mean mass
| Element | Kinetic energy at 300 K (meV) | Mean force constant (N/m) | 1000 ln β per mass unit at 300 K | At 600 K |
| --- | --- | --- | --- | --- |
| O | 53.28 | 208 | 33.00 | 9.03 |
| Zn | 42.30 | 192 | 2.05 | 0.53 |
| Sb | 42.00 | 335 | 1.01 | 0.27 |

Limits and warnings
The motion is harmonic, so the peaks are symmetric. These values have no error bar of their own.
In S153 41% of the rms force at 600 K isn't harmonic, so its values at that temperature and above are rough.
No separate long-range electric term is added to the phonons, so the splitting of longitudinal from transverse optical modes is missing at Γ and rough near it.

Wall time and hardware
The phonons, the pair distributions and the neutron spectra together, in the learned potential, for S153 (64 atoms in the cell): 108 s on one H100 and 20 CPU cores, both shared with up to five other calculations.
